# The insertion of one atom for S4: Zr2Si3Se9O

Its self-consistent runs, the preliminary ones and those for corrections included. Energies and band edges depend on the cutoff and k-points, and different programs and functionals share no zero
| Program | Functional | Cutoff (eV) | Cell | Å³/atom | k-points | Energy (eV) | Pressure (GPa) | Largest force (eV/Å) |
| --- | --- | --- | --- | --- | --- | --- | --- | --- |
| VASP | r2scan+rvv10 | 600 | Zr4Si6O2Se18Li1 | 25.980 | 6 | −455.01755 | −0.011 | 0.3592 |
| VASP | r2scan+rvv10 (spin) | 600 | Zr4Si6O2Se18Li1 | 25.980 | 6 | −455.01960 | −0.014 | 0.3502 |
| VASP | r2scan+rvv10 (spin) | 600 | Zr4Si6O2Se18Li1 | 25.980 | 6 | −455.01960 | −0.011 | 0.3501 |
| VASP | r2scan+rvv10 (spin) | 600 | Zr4Si6O2Se18Li1 | 26.131 | 6 | −455.09040 | 0.006 | 0.0250 |
| VASP | r2scan+rvv10 | 600 | Zr4Si6O2Se18Li1 | 25.343 | 6 | −454.99550 | −0.053 | 0.2844 |
| VASP | r2scan+rvv10 (spin) | 600 | Zr4Si6O2Se18Li1 | 25.343 | 6 | −455.00504 | −0.050 | 0.2847 |
| VASP | r2scan+rvv10 (spin) | 600 | Zr4Si6O2Se18Li1 | 25.343 | 6 | −455.00503 | −0.048 | 0.2847 |
| VASP | r2scan+rvv10 (spin) | 600 | Zr4Si6O2Se18Li1 | 25.356 | 6 | −455.05752 | 0.008 | 0.0092 |
| VASP | r2scan+rvv10 (spin) | 600 | Zr4Si6O2Se18Li1 | 26.115 | 6 | −455.09113 | 0.001 | 0.0144 |
| VASP | r2scan+rvv10 (spin) | 600 | Zr4Si6O2Se18Li1 | 26.115 | 21 | −455.09250 | −0.007 | 0.1139 |
| VASP | r2scan+rvv10 | 600 | Zr4Si6O2Se18 | 26.379 | 6 | −449.65752 | 0.012 | 0.0029 |
| VASP | r2scan+rvv10 | 600 | Zr4Si6O2Se18 | 26.379 | 14 | −449.77865 | −0.029 | 0.0340 |
| VASP | r2scan+rvv10 (spin) | 600 | Zr4Si6O2Se18 | 26.370 | 6 | −449.65730 | −0.019 | 0.0280 |
| VASP | r2scan+rvv10 (spin) | 600 | Zr4Si6O2Se18 | 26.362 | 6 | −449.65727 | −0.018 | 0.0287 |
| VASP | r2scan+rvv10 | 600 | Zr4Si6O2Se18 | 26.370 | 21 | −449.77785 | −0.052 | 0.0556 |
